# Powder patterns and thermal motion: Sr2HSN, polymorph S7

DFT here is VASP in r²SCAN+rVV10.

The nominal charges in Sr2HSN are Sr +2, H +1, S -2 and N -3.

Conventional cell of polymorph S7 at 300 K, from DFT's static cell and the learned potential's expansion by zero-point and thermal motion together
| Space group | a (Å) | b | c | α (°) | β | γ |
| --- | --- | --- | --- | --- | --- | --- |
| Pm | 6.046 | 4.041 | 24.149 | 90.0 | 91.8 | 90.0 |

Its highest X-ray peaks from 2θ = 3.1° to 70°, simulated for a wavelength of 1.5406 Å and lines 0.12° wide, each given by the reflection that adds the most at its top, and how far the learned potential's own cell would shift that
| h k l | d (Å) | 2θ (°) | Peak's height (highest = 100) | Shift in 2θ (°) |
| --- | --- | --- | --- | --- |
| 1 1 0 | 3.359 | 26.52 | 46 | 0.13 |
| 1 0 6 | 3.300 | 27.00 | 21 | 0.02 |
| 2 0 0 | 3.021 | 29.54 | 37 | 0.24 |
| 0 1 6 | 2.851 | 31.35 | 100 | 0.04 |
| 2 1 −6 | 2.097 | 43.09 | 21 | 0.25 |
| 2 1 6 | 2.050 | 44.13 | 22 | 0.16 |

Mean square displacements in S7 at 300 K, in the learned potential (Å²)
| H | N | S | Sr |
| --- | --- | --- | --- |
| 0.0341 | 0.0105 | 0.0087 | 0.0085 |

Limits and warnings
Texture, absorption, anomalous scattering and diffuse scattering are left out.
In S7 53% of the rms force at 100 K isn't harmonic, so its values at that temperature and above are rough.
No separate long-range electric term is added to the phonons, so the splitting of longitudinal from transverse optical modes is missing at Γ and rough near it.
Ordinary hydrogen gives neutrons a large incoherent background, and the deuteride's strengths would differ.
